# Excerpts of the magnetic runs: FrMnCl3 (part 4 of 4)

These runs are our DFT code's, and start from VASP's structure. Unless another functional is named they are based on r²SCAN, with a Hubbard U where the polymorph has one.

The nominal charges in FrMnCl3 are Fr +1, Mn +2 and Cl -1.

The state that goes on, after relaxation of the cell and atoms in r²SCAN+U+D4, polymorph S33
state      atoms  volume (Å³ an atom)  space group  E (eV)        gap (eV)  moments (μB)
filling 1  20     32.281               C2/m         -87552.50839  4.472     Mn +4.33,+4.33,+4.33,+4.33

The primitive cell to which the supercells and wavevectors below refer, and its spins, polymorph S33
a =   7.7614  -0.0075   0.0035  (Å; length 7.761)
b =  -2.2956   8.4823   0.0212  (Å; length 8.787)
c =  -2.2619  -0.6204   9.8065  (Å; length 10.083)
element  fractional position   moment (μB)
Mn       0.8425 0.9934 0.9032  +4.33
Mn       0.2372 0.0664 0.1376  +4.33
Mn       0.3427 0.4935 0.4031  +4.33
Mn       0.7374 0.5665 0.6375  +4.33

Collinear spin orders in r²SCAN+U, polymorph S33: the lowest 14 of 14, each against parallel spins in its own supercell (rows of the matrix on the primitive cell)
supercell    spins     above parallel (meV a primitive cell)  gap (eV)
100/010/001  udud      -53.320                                4.71
100/011/002  udduduud  -53.280                                4.71
101/010/002  ududdudu  -53.279                                4.82
100/011/002  ududdudu  -53.256                                4.83
110/020/001  udduduud  -53.242                                4.82
100/010/001  uddu      -53.229                                4.82
110/020/001  ududdudu  -53.069                                4.72
101/010/002  udduduud  -53.055                                4.75
101/010/002  uudddduu  -1.917                                 4.69
100/010/001  uudd      -1.798                                 4.68
110/020/001  uudddduu  -1.773                                 4.68
100/011/002  uudddduu  -1.472                                 4.65
110/020/001  uuuudddd  -0.472                                 4.63
100/011/002  uuuudddd  -0.319                                 4.70

The order that is called the lowest from here on, polymorph S33
udud in 100/010/001

Heisenberg fit, E = −Σ J s·s′ over pairs of unit spins within 7.0 Å, polymorph S33: 14 orders, rms energy 40.239 meV, rms miss of an order that is left out 0.100 meV
pair   distance (Å)  pairs a cell  J (meV)  error (meV)
Mn–Mn  3.33–3.33     2             -13.062  0.012
Mn–Mn  4.40–4.40     2             -0.197   0.012
Mn–Mn  5.86–5.86     2             -0.056   0.012
Mn–Mn  5.88–5.88     2             -0.042   0.013
Mn–Mn  6.49–6.49     4             -0.095   0.006

Our DFT code, HSE06, polymorph S33, the lowest order, run in supercell 100/011/002
Crystal: 40 atoms, lattice volume = 1291.223 Å³
Magnetization: 0.0000 μB (220.0000 up, 220.0000 down)
Absolute magnetization: 39.7881 μB (∫|ρ↑−ρ↓|, with the PAW one-centre terms)
E sigma→0 (E₀):  -174912.398375 eV

Our DFT code, HSE06, polymorph S33, a rival (udduduud in 100/011/002), run in supercell 100/011/002
Crystal: 40 atoms, lattice volume = 1291.223 Å³
Magnetization: 0.0000 μB (220.0000 up, 220.0000 down)
Absolute magnetization: 39.7856 μB (∫|ρ↑−ρ↓|, with the PAW one-centre terms)
E sigma→0 (E₀):  -174912.397232 eV

That rival above the lowest order, polymorph S33. It is the closest among the orders that fit one supercell with the lowest, kept their moments before the hybrid and differ from it in the fitted pairs' alignments. The hybrid's difference is rounded to a hundredth of a meV
functional  meV a primitive cell
r²SCAN+U    0.040
HSE06       0.570

Classical Monte Carlo on the fitted couplings, without anisotropy, polymorph S33. The order parameter m is the root of the spins' share in their strongest wavevector, and the other columns are the largest cell's. χ is from the net moment's mean square with nothing subtracted, so in a cell with a net moment it grows with the cell
T (K)  m, 384 spins  m, 1152 spins  m, 3840 spins  C (k_B a spin)  χ (μB/T a spin)  net moment / saturation  wavevector
1.05   0.219         0.141          0.087          0.58            0.0279           0.001                    0 0.1 0.125
1.39   0.221         0.136          0.081          0.61            0.0274           0.001                    0.083 0 0.75
1.85   0.215         0.136          0.077          0.48            0.0269           0.002                    0.167 0.5 0
2.28   0.211         0.132          0.077          0.60            0.0276           0.002                    0 0 0.125

Peaks in that Monte Carlo, polymorph S33
spins  peak of m's variance (K)  maximum of smoothed C (K)  its height (k_B a spin)
384    1.16                      1.49                       0.61
1152   1.12                      1.21                       0.59
3840   1.19                      1.12                       0.63
peak of m's variance for 8 sets of couplings drawn from the fit's errors, each cooled through half as many temperatures, 384 spins (K): 1.21, 1.22, 1.21, 1.17, 1.06, 1.16, 1.05, 1.18
their standard deviation (K): 0.07
m at the lowest temperature (1.05 K), from the smallest cell to the largest: 0.219, 0.141, 0.087
the largest cell's strongest wavevector at the 2 temperatures below the peak: 0 0.1 0.125 at 1; 0.083 0.9 0.875 at 1
its highest m there: 0.087, too low to establish an order with one wavevector

The lowest order after its own relaxation in r²SCAN+U+D4, polymorph S33
state         atoms  volume (Å³ an atom)  space group  E (eV)        gap (eV)  moments (μB)
lowest order  20     32.228               C2/m         -87552.56695  4.721     Mn +4.33,-4.33,+4.33,-4.33


Our DFT code, the lowest of the runs with spin–orbit coupling, polymorph S33. Fully relativistic potentials give this energy a zero of its own.
Magnetization: |M| = 0.0000 μB,  M = (+0.0000, +0.0000, -0.0000) μB
E sigma→0 (E₀):  -87201.894149 eV
--- Hubbard shell moments (per corrected site; Tr N in electrons; μ in μ_B) ---
  shell 0 (Mn): Tr N=5.2361  μ_S=(-2.3897, +3.7337, +1.6038)  μ_L=(-0.0017, +0.0026, +0.0011)  μ=(-2.3913, +3.7363, +1.6049)
  shell 1 (Mn): Tr N=5.2361  μ_S=(+2.3897, -3.7337, -1.6038)  μ_L=(+0.0017, -0.0026, -0.0011)  μ=(+2.3913, -3.7363, -1.6049)
  shell 2 (Mn): Tr N=5.2361  μ_S=(-2.3897, +3.7337, +1.6038)  μ_L=(-0.0017, +0.0026, +0.0011)  μ=(-2.3913, +3.7363, +1.6049)
  shell 3 (Mn): Tr N=5.2361  μ_S=(+2.3897, -3.7337, -1.6038)  μ_L=(+0.0017, -0.0026, -0.0011)  μ=(+2.3913, -3.7363, -1.6049)



Our DFT code, high-frequency dielectric tensor by linear response in HSE06, polymorph S33, and the hybrid's share of exact exchange
  2.671    0.078    0.010
  0.078    2.650   -0.042
  0.010   -0.042    2.730
3 / trace = 3 / 8.051 = 0.373
Our DFT code warned that the k-mesh looks too coarse for this response.

On the structure relaxed in r2SCAN+EpsX+D4, polymorph S33 (20 atoms, C2/m, 31.898 Å³ an atom). The gaps are between the points of a coarse k-mesh, and so are upper limits
method and order                E (eV)        gap (eV)  net moment (μB)  moments (μB)
r2SCAN+EpsX+D4, lowest order    -87531.84068  7.339     0.0              Mn +4.37,-4.37,+4.37,-4.37
r2SCAN+EpsX+D4, parallel spins  -87531.78021  7.131     20.0             Mn +4.38,+4.38,+4.38,+4.38
HSE06+D4, lowest order          -87460.49925  5.191     0.0              Mn +4.28,-4.28,+4.28,-4.28

The lowest order's own cell after that relaxation, and its moments over 0.3 μB, polymorph S33
a =   7.7332  -0.0153  -0.0127  (Å; length 7.733)
b =  -2.2958   8.4582   0.0141  (Å; length 8.764)
c =  -2.2736  -0.6297   9.7616  (Å; length 10.043)
element  fractional position   moment (μB)
Mn       0.8443 0.9939 0.9042  +4.37
Mn       0.2354 0.0660 0.1365  -4.37
Mn       0.3444 0.4939 0.4042  +4.37
Mn       0.7356 0.5660 0.6365  -4.37

Starting structure, polymorph S4, from a relaxation in r²SCAN+rVV10 that didn't meet its tolerances
atoms  volume (Å³ an atom)
45     33.515

Our DFT code, linear response in r²SCAN+U, polymorph S4, in a first state, with U in = Mn 4.0 eV, cell repeated 1×1×1
Crystal: 45 atoms, lattice volume = 1508.172 Å³
Mn (atom 27 and its equivalents): n₀ = 5.2323, χ₀ = -0.0591 eV⁻¹, χ = -0.0499 eV⁻¹, U = 3.103 eV
Mn (atom 28 and its equivalents): n₀ = 5.2167, χ₀ = -0.0559 eV⁻¹, χ = -0.0479 eV⁻¹, U = 2.989 eV
Mn (atom 29 and its equivalents): n₀ = 5.2222, χ₀ = -0.0569 eV⁻¹, χ = -0.0485 eV⁻¹, U = 3.038 eV
Mn (atom 30 and its equivalents): n₀ = 5.2256, χ₀ = -0.0577 eV⁻¹, χ = -0.0491 eV⁻¹, U = 3.033 eV
Mn (atom 31 and its equivalents): n₀ = 5.2169, χ₀ = -0.0557 eV⁻¹, χ = -0.0477 eV⁻¹, U = 3.000 eV
Mn (atom 32 and its equivalents): n₀ = 5.2167, χ₀ = -0.0556 eV⁻¹, χ = -0.0477 eV⁻¹, U = 3.007 eV
Mn (atom 33 and its equivalents): n₀ = 5.2225, χ₀ = -0.0573 eV⁻¹, χ = -0.0489 eV⁻¹, U = 3.007 eV
Mn (atom 34 and its equivalents): n₀ = 5.2215, χ₀ = -0.0570 eV⁻¹, χ = -0.0486 eV⁻¹, U = 3.044 eV
(the other sites' lines are left out, though they count in each element's mean)

Our DFT code, linear response in r²SCAN+U, polymorph S4, in the lowest state of the search below, with U in = Mn 3.02 eV, cell repeated 1×1×1
Crystal: 45 atoms, lattice volume = 1508.172 Å³
Mn (atom 27 and its equivalents): n₀ = 5.2540, χ₀ = -0.0674 eV⁻¹, χ = -0.0554 eV⁻¹, U = 3.208 eV
Mn (atom 28 and its equivalents): n₀ = 5.2375, χ₀ = -0.0639 eV⁻¹, χ = -0.0533 eV⁻¹, U = 3.102 eV
Mn (atom 29 and its equivalents): n₀ = 5.2432, χ₀ = -0.0649 eV⁻¹, χ = -0.0539 eV⁻¹, U = 3.148 eV
Mn (atom 30 and its equivalents): n₀ = 5.2471, χ₀ = -0.0659 eV⁻¹, χ = -0.0546 eV⁻¹, U = 3.143 eV
Mn (atom 31 and its equivalents): n₀ = 5.2378, χ₀ = -0.0637 eV⁻¹, χ = -0.0532 eV⁻¹, U = 3.114 eV
Mn (atom 32 and its equivalents): n₀ = 5.2374, χ₀ = -0.0636 eV⁻¹, χ = -0.0531 eV⁻¹, U = 3.121 eV
Mn (atom 33 and its equivalents): n₀ = 5.2439, χ₀ = -0.0655 eV⁻¹, χ = -0.0544 eV⁻¹, U = 3.117 eV
Mn (atom 34 and its equivalents): n₀ = 5.2425, χ₀ = -0.0652 eV⁻¹, χ = -0.0540 eV⁻¹, U = 3.155 eV
(the other sites' lines are left out, though they count in each element's mean)

U by element, polymorph S4. The U used comes from the state before the last search, as the mean over that element's sites, and the last column is how far it moves when recalculated in that search's lowest state
element  U used (eV)  from             change (eV)
Mn       3.02         linear response  0.11

Occupation-matrix control in r²SCAN+U, polymorph S4, Mn with 5 electrons: 5 of 5 starts converged (the shell has 1 high-spin filling), and the lowest 5 are listed
start                        above lowest (eV an ion)  gap (eV)  moments (μB)
↑ z2 xz yz x2-y2 xy, ↓ none  0.0000                    3.69      Mn |m| 4.31 to 4.35
↑ xz yz x2-y2 xy, ↓ xy       0.0000                    3.69      Mn |m| 4.31 to 4.35
↑ xz yz xy, ↓ yz xy          2.4324                    3.19      Mn |m| 0.82 to 0.93
↑ xz yz xy, ↓ xz xy          2.4330                    3.14      Mn |m| 0.82 to 0.93
↑ z2 xz yz xy, ↓ xy          2.5453                    0.82      Mn |m| 2.65 to 2.70

Our DFT code, U-ramping in r²SCAN+U, polymorph S4 (some columns)
ramp step   1: up U = 0.0000 eV  F+E_penalty+E_count = -196991.51984708 eV  (n_scf = 21, accepted)
ramp step   2: up U = 0.2500 eV  F+E_penalty+E_count = -196991.13169740 eV  (n_scf = 11, accepted)
ramp step   3: up U = 0.5000 eV  F+E_penalty+E_count = -196990.75199466 eV  (n_scf = 11, accepted)
ramp step   4: up U = 1.0000 eV  F+E_penalty+E_count = -196990.01721028 eV  (n_scf = 12, accepted)
ramp step   5: up U = 1.5000 eV  F+E_penalty+E_count = -196989.31408331 eV  (n_scf = 12, accepted)
ramp step   6: up U = 2.2500 eV  F+E_penalty+E_count = -196988.31576894 eV  (n_scf = 12, accepted)
ramp step   7: up U = 3.0000 eV  F+E_penalty+E_count = -196987.38116147 eV  (n_scf = 12, accepted)
ramp step   8: up U = 3.0200 eV  F+E_penalty+E_count = -196987.35707080 eV  (n_scf = 7, accepted)

The routes to the ground state at that U, polymorph S4. Each is named for its start, which the run is free to leave. The fillings tried have the nominal charge's count of electrons, or one within an electron of it. Where none of them beat the state that the search began with, an element's lowest filling is that state's
route                          E (eV)         gap (eV)  moments (μB)
lowest of all                  -196987.68571  4.015     Mn |m| 4.30 to 4.34
each element's lowest filling  -196987.35707  3.69      Mn |m| 4.31 to 4.35
Our code's search              -196987.68571  4.015     Mn |m| 4.30 to 4.34
U-ramping                      -196987.35707  3.69      Mn |m| 4.31 to 4.35

The state that goes on, after relaxation of the cell and atoms in r²SCAN+U+D4, polymorph S4
state      atoms  volume (Å³ an atom)  space group  E (eV)         gap (eV)  moments (μB)
filling 1  45     34.272               Cm           -196991.12639  3.664     Mn |m| 4.35 to 4.45

The primitive cell to which the supercells and wavevectors below refer, and its spins, polymorph S4
a =   7.4108  -0.0245   0.0232  (Å; length 7.411)
b =  -3.6747   9.1080  -0.3461  (Å; length 9.827)
c =  -0.0869  -3.9958  23.0261  (Å; length 23.370)
element  fractional position   moment (μB)
Mn       0.3038 0.6067 0.1883  +4.36
Mn       0.2494 0.4975 0.0401  +4.45
Mn       0.1307 0.2603 0.1338  +4.37
Mn       0.6682 0.3353 0.5461  +4.36
Mn       0.6737 0.3463 0.4095  +4.37
Mn       0.5122 0.0233 0.4407  +4.36
Mn       0.0471 0.0930 0.8578  +4.37
Mn       0.9764 0.9516 0.7222  +4.35
Mn       0.8656 0.7302 0.8121  +4.37

Collinear spin orders in r²SCAN+U, polymorph S4: the lowest 14 of 30, each against parallel spins in its own supercell (rows of the matrix on the primitive cell)
supercell    spins      above parallel (meV a primitive cell)  gap (eV)
100/010/001  uudduddud  -242.528                               3.93
100/010/001  uudududud  -241.817                               3.93
100/010/001  udddududu  -240.837                               3.93
100/010/001  uuddududu  -236.888                               3.95
100/010/001  uddududud  -235.375                               3.95
100/010/001  udddudduu  -228.366                               4.01
100/010/001  uudduduud  -227.157                               3.97
100/010/001  udduddudu  -223.171                               3.92
100/010/001  uududdudu  -219.239                               3.95
100/010/001  uddduudud  -217.838                               3.95
100/010/001  uuduududd  -217.208                               4.01
100/010/001  uudduuduu  -216.307                               4.02
100/010/001  udduudduu  -215.710                               4.01
100/010/001  udddduduu  -215.696                               4.01

The order that is called the lowest from here on, polymorph S4
uudduddud in 100/010/001

Heisenberg fit, E = −Σ J s·s′ over pairs of unit spins within 7.0 Å, polymorph S4: 30 orders, rms energy 187.521 meV, rms miss of an order that is left out 0.738 meV
pair   distance (Å)  pairs a cell  J (meV)  error (meV)
Mn–Mn  3.15–3.16     2             -22.497  0.074
Mn–Mn  3.17–3.17     1             -22.305  0.132
Mn–Mn  3.20–3.22     2             -20.335  0.073
Mn–Mn  3.25–3.25     1             -17.325  0.134
Mn–Mn  3.35–3.35     1             -13.240  0.132
Mn–Mn  3.38–3.38     1             -10.302  0.137
Mn–Mn  3.40–3.40     1             -9.698   0.135
Mn–Mn  5.02–5.02     1             -2.671   0.124
Mn–Mn  6.23–6.23     1             -0.763   0.208
Mn–Mn  6.31–6.32     2             -0.152   0.080
Mn–Mn  6.50–6.51     1             0.096    0.138
Mn–Mn  6.99–6.99     2             0.340    0.100

Our DFT code, HSE06, polymorph S4, the lowest order, run in supercell 100/010/001
Crystal: 45 atoms, lattice volume = 1542.255 Å³
Magnetization: -5.0000 μB (245.0000 up, 250.0000 down)
Absolute magnetization: 44.3670 μB (∫|ρ↑−ρ↓|, with the PAW one-centre terms)
E sigma→0 (E₀):  -196774.767178 eV

Our DFT code, HSE06, polymorph S4, a rival (uudududud in 100/010/001), run in supercell 100/010/001
Crystal: 45 atoms, lattice volume = 1542.255 Å³
Magnetization: 5.0000 μB (250.0000 up, 245.0000 down)
Absolute magnetization: 44.3775 μB (∫|ρ↑−ρ↓|, with the PAW one-centre terms)
E sigma→0 (E₀):  -196774.766048 eV

That rival above the lowest order, polymorph S4. It is the closest among the orders that fit one supercell with the lowest, kept their moments before the hybrid and differ from it in the fitted pairs' alignments. The hybrid's difference is rounded to a hundredth of a meV
functional  meV a primitive cell
r²SCAN+U    0.710
HSE06       1.130



The lowest order after its own relaxation in r²SCAN+U+D4, polymorph S4
state         atoms  volume (Å³ an atom)  space group  E (eV)         gap (eV)  moments (μB)
lowest order  45     34.144               Cm           -196991.39141  3.849     Mn |m| 4.33 to 4.44


Our DFT code, the lowest of the runs with spin–orbit coupling, polymorph S4. Fully relativistic potentials give this energy a zero of its own.
Magnetization: |M| = 4.9982 μB,  M = (-4.9982, +0.0200, -0.0145) μB
E sigma→0 (E₀):  -196202.554082 eV
--- Hubbard shell moments (per corrected site; Tr N in electrons; μ in μ_B) ---
  shell 0 (Mn): Tr N=5.2435  μ_S=(+4.7098, -0.0188, +0.0137)  μ_L=(+0.0029, -0.0000, +0.0000)  μ=(+4.7128, -0.0189, +0.0137)
  shell 1 (Mn): Tr N=5.2023  μ_S=(+4.7630, -0.0191, +0.0138)  μ_L=(+0.0023, -0.0000, +0.0000)  μ=(+4.7654, -0.0191, +0.0138)
  shell 2 (Mn): Tr N=5.2386  μ_S=(-4.7117, +0.0188, -0.0137)  μ_L=(-0.0026, +0.0000, -0.0000)  μ=(-4.7143, +0.0189, -0.0137)
  shell 3 (Mn): Tr N=5.2424  μ_S=(-4.7113, +0.0188, -0.0137)  μ_L=(-0.0030, +0.0000, -0.0000)  μ=(-4.7142, +0.0189, -0.0137)
  shell 4 (Mn): Tr N=5.2348  μ_S=(+4.7155, -0.0189, +0.0137)  μ_L=(+0.0028, -0.0000, +0.0000)  μ=(+4.7183, -0.0189, +0.0137)
  (the other shells' lines are left out)



Our DFT code, high-frequency dielectric tensor by linear response in HSE06, polymorph S4, and the hybrid's share of exact exchange
  2.543    0.000   -0.000
  0.000    2.603   -0.037
 -0.000   -0.037    2.590
3 / trace = 3 / 7.736 = 0.388
Our DFT code warned that the k-mesh looks too coarse for this response.

On the structure relaxed in r2SCAN+EpsX+D4, polymorph S4 (45 atoms, Cm, 33.553 Å³ an atom). The gaps are between the points of a coarse k-mesh, and so are upper limits
method and order                E (eV)         gap (eV)  net moment (μB)  moments (μB)
r2SCAN+EpsX+D4, lowest order    -196942.61422  6.787     -5.0             Mn |m| 4.38 to 4.48
r2SCAN+EpsX+D4, parallel spins  -196942.34672  6.506     45.0             Mn |m| 4.39 to 4.49
HSE06+D4, lowest order          -196783.92787  4.195     -5.0             Mn |m| 4.28 to 4.40

The lowest order's own cell after that relaxation, and its moments over 0.3 μB, polymorph S4
a =   7.3645  -0.0242   0.0230  (Å; length 7.365)
b =  -3.6517   9.0263  -0.3309  (Å; length 9.743)
c =  -0.0863  -3.9269  22.8834  (Å; length 23.218)
element  fractional position   moment (μB)
Mn       0.3031 0.6052 0.1884  +4.39
Mn       0.2489 0.4967 0.0406  +4.48
Mn       0.1320 0.2631 0.1341  -4.40
Mn       0.6688 0.3366 0.5458  -4.39
Mn       0.6735 0.3460 0.4106  +4.40
Mn       0.5132 0.0253 0.4411  -4.39
Mn       0.0467 0.0923 0.8568  -4.40
Mn       0.9760 0.9510 0.7231  +4.38
Mn       0.8652 0.7293 0.8113  -4.40

Starting structure, polymorph S6, as r²SCAN+rVV10 relaxed it
atoms  volume (Å³ an atom)
15     33.235

Our DFT code, linear response in r²SCAN+U, polymorph S6, in a first state, with U in = Mn 4.0 eV, cell repeated 1×1×1
Crystal: 15 atoms, lattice volume = 498.528 Å³
Mn (atom 9 and its equivalents): n₀ = 5.2327, χ₀ = -0.0592 eV⁻¹, χ = -0.0500 eV⁻¹, U = 3.101 eV
Mn (atom 10 and its equivalents): n₀ = 5.2199, χ₀ = -0.0563 eV⁻¹, χ = -0.0481 eV⁻¹, U = 3.023 eV
Mn (atom 11 and its equivalents): n₀ = 5.2171, χ₀ = -0.0560 eV⁻¹, χ = -0.0479 eV⁻¹, U = 3.002 eV

Our DFT code, linear response in r²SCAN+U, polymorph S6, in the lowest state of the search below, with U in = Mn 3.04 eV, cell repeated 1×1×1
Crystal: 15 atoms, lattice volume = 498.528 Å³
Mn (atom 9 and its equivalents): n₀ = 5.2539, χ₀ = -0.0673 eV⁻¹, χ = -0.0553 eV⁻¹, U = 3.205 eV
Mn (atom 10 and its equivalents): n₀ = 5.2404, χ₀ = -0.0641 eV⁻¹, χ = -0.0534 eV⁻¹, U = 3.132 eV
Mn (atom 11 and its equivalents): n₀ = 5.2375, χ₀ = -0.0638 eV⁻¹, χ = -0.0533 eV⁻¹, U = 3.112 eV

U by element, polymorph S6. The U used comes from the state before the last search, as the mean over that element's sites, and the last column is how far it moves when recalculated in that search's lowest state
element  U used (eV)  from             change (eV)
Mn       3.04         linear response  0.11

Occupation-matrix control in r²SCAN+U, polymorph S6, Mn with 5 electrons: 5 of 5 starts converged (the shell has 1 high-spin filling), and the lowest 5 are listed
start                        above lowest (eV an ion)  gap (eV)  moments (μB)
↑ z2 xz yz x2-y2 xy, ↓ none  0.0000                    3.73      Mn |m| 4.30 to 4.34
↑ xz yz x2-y2 xy, ↓ xy       0.0000                    3.73      Mn |m| 4.30 to 4.34
↑ xz yz xy, ↓ yz xy          2.4222                    3.18      Mn |m| 0.82 to 0.93
↑ xz yz xy, ↓ xz xy          2.4223                    3.18      Mn |m| 0.82 to 0.93
↑ z2 xz yz xy, ↓ xy          2.4736                    1.42      Mn |m| 2.65 to 2.68

Our DFT code, U-ramping in r²SCAN+U, polymorph S6 (some columns)
ramp step   1: up U = 0.0000 eV  F+E_penalty+E_count = -65663.85376752 eV  (n_scf = 20, accepted)
ramp step   2: up U = 0.2500 eV  F+E_penalty+E_count = -65663.72307148 eV  (n_scf = 11, accepted)
ramp step   3: up U = 0.5000 eV  F+E_penalty+E_count = -65663.59520357 eV  (n_scf = 11, accepted)
ramp step   4: up U = 1.0000 eV  F+E_penalty+E_count = -65663.34771277 eV  (n_scf = 12, accepted)
ramp step   5: up U = 1.5000 eV  F+E_penalty+E_count = -65663.11082608 eV  (n_scf = 11, accepted)
ramp step   6: up U = 2.2500 eV  F+E_penalty+E_count = -65662.77438734 eV  (n_scf = 12, accepted)
ramp step   7: up U = 3.0000 eV  F+E_penalty+E_count = -65662.45930620 eV  (n_scf = 12, accepted)
ramp step   8: up U = 3.0400 eV  F+E_penalty+E_count = -65662.44307421 eV  (n_scf = 8, accepted)

The routes to the ground state at that U, polymorph S6. Each is named for its start, which the run is free to leave. The fillings tried have the nominal charge's count of electrons, or one within an electron of it. Where none of them beat the state that the search began with, an element's lowest filling is that state's
route                          E (eV)        gap (eV)  moments (μB)
lowest of all                  -65662.55069  4.04      Mn +4.30,+4.33,-4.30
each element's lowest filling  -65662.44307  3.733     Mn +4.30,+4.34,+4.32
Our code's search              -65662.55069  4.04      Mn +4.30,+4.33,-4.30
U-ramping                      -65662.44307  3.733     Mn +4.30,+4.34,+4.32

The state that goes on, after relaxation of the cell and atoms in r²SCAN+U+D4, polymorph S6
state      atoms  volume (Å³ an atom)  space group  E (eV)       gap (eV)  moments (μB)
filling 1  15     34.555               Cm           -65663.6467  3.928     Mn +4.34,+4.37,+4.36

The primitive cell to which the supercells and wavevectors below refer, and its spins, polymorph S6
a =   7.3844  -0.0038   0.0077  (Å; length 7.384)
b =  -0.0026   9.2582   0.2069  (Å; length 9.260)
c =  -3.6936  -4.6273   7.4743  (Å; length 9.535)
element  fractional position   moment (μB)
Mn       0.9349 0.2618 0.8693  +4.34
Mn       0.7970 0.3968 0.5924  +4.37
Mn       0.0061 0.6572 0.0105  +4.36

Collinear spin orders in r²SCAN+U, polymorph S6: the lowest 12 of 12, each against parallel spins in its own supercell (rows of the matrix on the primitive cell)
supercell    spins   above parallel (meV a primitive cell)  gap (eV)
100/010/001  uud     -81.222                                4.16
100/011/002  uuuddd  -81.122                                4.16
100/020/001  uudddu  -80.898                                4.18
100/010/002  uuuddd  -80.723                                4.17
100/010/002  ududud  -76.688                                4.20
100/010/001  udd     -76.541                                4.15
100/010/002  uduudd  -75.965                                4.14
100/010/001  udu     -75.352                                4.14
100/010/002  uddduu  -75.341                                4.17
100/020/001  uuuddd  -0.577                                 3.97
100/010/002  uudddu  -0.501                                 3.98
100/011/002  uudddu  -0.232                                 3.94

The order that is called the lowest from here on, polymorph S6
uud in 100/010/001

Heisenberg fit, E = −Σ J s·s′ over pairs of unit spins within 7.0 Å, polymorph S6: 12 orders, rms energy 67.764 meV, rms miss of an order that is left out 0.513 meV
pair   distance (Å)  pairs a cell  J (meV)  error (meV)
Mn–Mn  3.21–3.22     2             -20.184  0.063
Mn–Mn  3.25–3.25     1             -17.676  0.117
Mn–Mn  6.32–6.32     1             -0.251   0.109
Mn–Mn  6.89–6.90     2             -0.002   0.053

Our DFT code, HSE06, polymorph S6, the lowest order, run in supercell 100/011/002
Crystal: 30 atoms, lattice volume = 1036.644 Å³
Magnetization: 10.0000 μB (170.0000 up, 160.0000 down)
Absolute magnetization: 29.6013 μB (∫|ρ↑−ρ↓|, with the PAW one-centre terms)
E sigma→0 (E₀):  -131183.093115 eV

Our DFT code, HSE06, polymorph S6, a rival (uuuddd in 100/011/002), run in supercell 100/011/002
Crystal: 30 atoms, lattice volume = 1036.644 Å³
Magnetization: 0.0000 μB (165.0000 up, 165.0000 down)
Absolute magnetization: 29.6050 μB (∫|ρ↑−ρ↓|, with the PAW one-centre terms)
E sigma→0 (E₀):  -131183.092517 eV

That rival above the lowest order, polymorph S6. It is the closest among the orders that fit one supercell with the lowest, kept their moments before the hybrid and differ from it in the fitted pairs' alignments. The hybrid's difference is rounded to a hundredth of a meV
functional  meV a primitive cell
r²SCAN+U    0.100
HSE06       0.300



The lowest order after its own relaxation in r²SCAN+U+D4, polymorph S6
state         atoms  volume (Å³ an atom)  space group  E (eV)        gap (eV)  moments (μB)
lowest order  15     34.463               Cm           -65663.73563  4.077     Mn +4.33,+4.36,-4.34



Our DFT code, the lowest of the runs with spin–orbit coupling, polymorph S6. Fully relativistic potentials give this energy a zero of its own.
Magnetization: |M| = 4.9984 μB,  M = (+4.9983, +0.0045, +0.0030) μB
E sigma→0 (E₀):  -65400.798870 eV
--- Hubbard shell moments (per corrected site; Tr N in electrons; μ in μ_B) ---
  shell 0 (Mn): Tr N=5.2448  μ_S=(+4.7079, +0.0042, +0.0028)  μ_L=(+0.0030, +0.0000, +0.0000)  μ=(+4.7108, +0.0042, +0.0028)
  shell 1 (Mn): Tr N=5.2326  μ_S=(+4.7231, +0.0043, +0.0028)  μ_L=(+0.0027, +0.0000, +0.0000)  μ=(+4.7258, +0.0043, +0.0028)
  shell 2 (Mn): Tr N=5.2325  μ_S=(-4.7164, -0.0042, -0.0028)  μ_L=(-0.0028, -0.0000, -0.0000)  μ=(-4.7192, -0.0042, -0.0028)



Our DFT code, high-frequency dielectric tensor by linear response in HSE06, polymorph S6, and the hybrid's share of exact exchange
  2.542    0.000    0.000
  0.000    2.539    0.035
  0.000    0.035    2.595
3 / trace = 3 / 7.676 = 0.391
Our DFT code warned that the k-mesh looks too coarse for this response.

On the structure relaxed in r2SCAN+EpsX+D4, polymorph S6 (15 atoms, Cm, 33.889 Å³ an atom). The gaps are between the points of a coarse k-mesh, and so are upper limits
method and order                E (eV)        gap (eV)  net moment (μB)  moments (μB)
r2SCAN+EpsX+D4, lowest order    -65647.34224  6.948     5.0              Mn +4.38,+4.41,-4.39
r2SCAN+EpsX+D4, parallel spins  -65647.25434  6.804     15.0             Mn +4.38,+4.41,+4.40
HSE06+D4, lowest order          -65594.5854   4.439     5.0              Mn +4.29,+4.32,-4.29

The lowest order's own cell after that relaxation, and its moments over 0.3 μB, polymorph S6
a =   7.3415  -0.0038   0.0072  (Å; length 7.342)
b =  -0.0026   9.2039   0.1921  (Å; length 9.206)
c =  -3.6726  -4.6109   7.4232  (Å; length 9.479)
element  fractional position   moment (μB)
Mn       0.9351 0.2630 0.8696  +4.38
Mn       0.7976 0.3982 0.5938  +4.41
Mn       0.0050 0.6540 0.0084  -4.39
